# More states and competing phases in DFT: KRb4Mg9Au4H27

DFT here is VASP in r²SCAN+rVV10.

S7, as DFT relaxed it:
P1; a 8.766, b 9.413, c 9.616, α 106.4, β 117.1, γ 91.3
K 0.500 0.924 0.597
Rb 0.854 0.589 0.302
Rb 0.140 0.751 0.875
Rb 0.298 0.552 0.192
Rb 0.675 0.737 0.941
Mg 0.530 0.157 0.001
Mg 0.866 0.156 0.002
Mg 0.193 0.150 0.993
Mg 0.595 0.319 0.788
Mg 0.922 0.308 0.778
Mg 0.256 0.308 0.778
Mg 0.566 0.232 0.391
Mg 0.884 0.139 0.380
Mg 0.222 0.228 0.392
H 0.712 0.311 0.021
H 0.663 0.200 0.240
H 0.668 0.024 0.948
H 0.040 0.301 0.013
H 0.204 0.435 0.386
H 0.011 0.018 0.968
H 0.373 0.302 0.013
H 0.763 0.753 0.698
H 0.346 0.021 0.969
H 0.780 0.451 0.816
H 0.016 0.709 0.119
H 0.746 0.168 0.772
H 0.116 0.445 0.825
H 0.340 0.746 0.699
H 0.080 0.162 0.766
H 0.441 0.450 0.812
H 0.529 0.706 0.133
H 0.421 0.168 0.772
H 0.822 0.932 0.314
H 0.583 0.439 0.387
H 0.813 0.255 0.540
H 0.973 0.189 0.239
H 0.222 0.028 0.418
H 0.122 0.249 0.539
H 0.317 0.213 0.240
H 0.568 0.028 0.401
H 0.471 0.256 0.543
Au 0.282 0.586 0.552
Au 0.672 0.592 0.552
Au 0.575 0.875 0.267
Au 0.112 0.872 0.262
Rb has 6 to 8 H at 2.68–3.28 Å; K has 7 H at 2.63–2.84 Å; Mg has 5 or 6 H at 1.85–2.04 Å; Au has 2 H at 1.62–1.66 Å.

The relaxation of S7 on the coarser k-mesh, printed by the script:
step   energy/eV  volume/Å³  force/(eV/Å)  pressure/GPa  cycles
   1  -408.45572    666.833        0.0941         0.105      24
   2  -408.43509    653.576        0.0923         0.582      30
   3  -408.46452    667.005        0.0295         -0.07      17

VASP's OSZICAR for S7, on the final 3×3×3 k-mesh:
       N       E                     dE             d eps       ncg     rms          rms(c)
DAV:   1     0.201275034024E+04    0.20128E+04   -0.78073E+04  4240   0.131E+03
DAV:   2     0.312848618096E+02   -0.19815E+04   -0.17926E+04  5032   0.447E+02
DAV:   3    -0.428338360763E+03   -0.45962E+03   -0.43997E+03  6872   0.295E+02
DAV:   4    -0.480483672957E+03   -0.52145E+02   -0.51664E+02  6896   0.132E+02
DAV:   5    -0.485731224456E+03   -0.52476E+01   -0.52414E+01  6928   0.335E+01
DAV:   6    -0.486918891014E+03   -0.11877E+01   -0.11870E+01  7304   0.108E+01    0.187E+02
DAV:   7    -0.419542959811E+03    0.67376E+02   -0.17809E+01  6248   0.324E+01    0.898E+01
DAV:   8    -0.415991082711E+03    0.35519E+01   -0.41324E+00  7608   0.107E+01    0.272E+01
DAV:   9    -0.414598900272E+03    0.13922E+01   -0.10162E+00  7552   0.581E+00    0.219E+01
DAV:  10    -0.409547122344E+03    0.50518E+01   -0.85623E+00  7272   0.243E+01    0.159E+01
DAV:  11    -0.409214183575E+03    0.33294E+00   -0.35934E+00  6488   0.651E+00    0.156E+01
DAV:  12    -0.408598533276E+03    0.61565E+00   -0.16499E+00  6944   0.129E+01    0.346E+00
DAV:  13    -0.408447213215E+03    0.15132E+00   -0.51050E-01  6760   0.596E+00    0.171E+00
DAV:  14    -0.408486394694E+03   -0.39181E-01   -0.22903E-01  6944   0.199E+00    0.252E+00
DAV:  15    -0.408480657942E+03    0.57368E-02   -0.18454E-02  7032   0.100E+00    0.257E+00
DAV:  16    -0.408479849249E+03    0.80869E-03   -0.38353E-02  6704   0.153E+00    0.170E+00
DAV:  17    -0.408477184278E+03    0.26650E-02   -0.21693E-02  7512   0.103E+00    0.723E-01
DAV:  18    -0.408476024251E+03    0.11600E-02   -0.34723E-03  7176   0.288E-01    0.644E-01
DAV:  19    -0.408476287199E+03   -0.26295E-03   -0.17105E-03  6400   0.459E-01    0.357E-01
DAV:  20    -0.408476435495E+03   -0.14830E-03   -0.20365E-03  6920   0.236E-01    0.252E-01
DAV:  21    -0.408476550483E+03   -0.11499E-03   -0.23824E-04  6728   0.147E-01    0.168E-01
DAV:  22    -0.408476491136E+03    0.59347E-04   -0.31647E-04  6408   0.158E-01    0.928E-02
DAV:  23    -0.408476504319E+03   -0.13184E-04   -0.72308E-05  4848   0.518E-02
   1 F= -.40847650E+03 E0= -.40847650E+03  d E =-.310945E-14

S10, as DFT relaxed it:
P1; a 8.708, b 9.235, c 9.581, α 97.0, β 116.7, γ 100.9
K 0.266 0.482 0.682
Rb 0.691 0.580 0.534
Rb 0.107 0.713 0.314
Rb 0.528 0.825 0.086
Rb 0.955 0.906 0.962
Mg 0.551 0.139 0.397
Mg 0.890 0.147 0.401
Mg 0.221 0.141 0.399
Mg 0.631 0.298 0.159
Mg 0.970 0.298 0.163
Mg 0.306 0.311 0.166
Mg 0.585 0.194 0.785
Mg 0.932 0.228 0.770
Mg 0.209 0.118 0.772
H 0.748 0.296 0.397
H 0.945 0.437 0.739
H 0.689 0.010 0.385
H 0.189 0.715 0.061
H 0.087 0.293 0.397
H 0.009 0.001 0.366
H 0.419 0.293 0.403
H 0.776 0.694 0.060
H 0.339 0.001 0.363
H 0.834 0.429 0.172
H 0.033 0.663 0.560
H 0.774 0.147 0.168
H 0.175 0.442 0.194
H 0.117 0.162 0.173
H 0.846 0.229 0.927
H 0.514 0.446 0.190
H 0.419 0.682 0.559
H 0.437 0.153 0.167
H 0.675 0.185 0.632
H 0.601 0.406 0.749
H 0.960 0.030 0.734
H 0.047 0.227 0.631
H 0.269 0.948 0.877
H 0.189 0.261 0.929
H 0.328 0.157 0.634
H 0.593 0.993 0.844
H 0.484 0.219 0.925
Au 0.066 0.572 0.906
Au 0.697 0.545 0.913
Au 0.500 0.839 0.697
Au 0.149 0.805 0.716
Rb has 4 to 8 H at 2.58–3.12 Å; K has 6 H at 2.57–3.05 Å; Mg has 6 H at 1.87–2.10 Å; Au has 2 H at 1.63–1.65 Å.

The relaxation of S10 on the coarser k-mesh, printed by the script:
step   energy/eV  volume/Å³  force/(eV/Å)  pressure/GPa  cycles
   1  -408.51334    665.259        0.0937         0.279      24
   2  -408.48952    678.487        0.0869         -0.33      17
   3   -408.5287     664.77        0.0385        -0.146      17
   4  -408.53226    660.124        0.0515        -0.138      18
   5  -408.53383    657.034        0.0248        -0.003      31

VASP's OSZICAR for S10, on the final 3×3×3 k-mesh:
       N       E                     dE             d eps       ncg     rms          rms(c)
DAV:   1     0.201641942719E+04    0.20164E+04   -0.77862E+04  4240   0.131E+03
DAV:   2     0.279640830762E+02   -0.19885E+04   -0.17965E+04  4944   0.445E+02
DAV:   3    -0.429339926050E+03   -0.45730E+03   -0.43720E+03  6928   0.293E+02
DAV:   4    -0.480503882060E+03   -0.51164E+02   -0.50685E+02  6848   0.132E+02
DAV:   5    -0.485637793154E+03   -0.51339E+01   -0.51275E+01  6864   0.334E+01
DAV:   6    -0.486787921736E+03   -0.11501E+01   -0.11495E+01  7248   0.111E+01    0.182E+02
DAV:   7    -0.419804373338E+03    0.66984E+02   -0.17417E+01  6176   0.326E+01    0.904E+01
DAV:   8    -0.416067853784E+03    0.37365E+01   -0.42261E+00  7616   0.111E+01    0.266E+01
DAV:   9    -0.414782958792E+03    0.12849E+01   -0.97052E-01  7520   0.590E+00    0.218E+01
DAV:  10    -0.409678355845E+03    0.51046E+01   -0.84271E+00  7344   0.250E+01    0.155E+01
DAV:  11    -0.409288528908E+03    0.38983E+00   -0.37315E+00  6600   0.724E+00    0.147E+01
DAV:  12    -0.408693985262E+03    0.59454E+00   -0.12793E+00  7096   0.119E+01    0.381E+00
DAV:  13    -0.408506763447E+03    0.18722E+00   -0.57223E-01  6624   0.487E+00    0.150E+00
DAV:  14    -0.408537882535E+03   -0.31119E-01   -0.17804E-01  6608   0.159E+00    0.170E+00
DAV:  15    -0.408527379888E+03    0.10503E-01   -0.26443E-02  7368   0.170E+00    0.136E+00
DAV:  16    -0.408538511760E+03   -0.11132E-01   -0.29586E-02  6576   0.104E+00    0.167E+00
DAV:  17    -0.408539333388E+03   -0.82163E-03   -0.78638E-03  7176   0.517E-01    0.124E+00
DAV:  18    -0.408538005733E+03    0.13277E-02   -0.13690E-03  7608   0.280E-01    0.102E+00
DAV:  19    -0.408537237269E+03    0.76846E-03   -0.16534E-03  6992   0.434E-01    0.430E-01
DAV:  20    -0.408537086900E+03    0.15037E-03   -0.10381E-03  6840   0.136E-01    0.330E-01
DAV:  21    -0.408536933395E+03    0.15350E-03   -0.18545E-04  6160   0.120E-01    0.182E-01
DAV:  22    -0.408536687868E+03    0.24553E-03   -0.77861E-04  6864   0.244E-01    0.105E-01
DAV:  23    -0.408536696008E+03   -0.81402E-05   -0.16910E-04  5640   0.667E-02    0.801E-02
DAV:  24    -0.408536679585E+03    0.16423E-04   -0.13775E-05  2952   0.575E-02    0.443E-02
DAV:  25    -0.408536683195E+03   -0.36095E-05   -0.91947E-05  5016   0.364E-02
   1 F= -.40853668E+03 E0= -.40853668E+03  d E =-.173236E-45

S11, as DFT relaxed it:
P1; a 8.715, b 9.324, c 9.515, α 97.3, β 116.6, γ 101.1
K 0.718 0.727 0.914
Rb 0.883 0.504 0.287
Rb 0.135 0.848 0.683
Rb 0.560 0.920 0.566
Rb 0.302 0.592 0.141
Mg 0.496 0.158 0.003
Mg 0.826 0.152 0.001
Mg 0.157 0.152 0.000
Mg 0.580 0.314 0.770
Mg 0.916 0.326 0.772
Mg 0.242 0.313 0.767
Mg 0.541 0.246 0.376
Mg 0.818 0.137 0.378
Mg 0.195 0.212 0.391
H 0.692 0.301 0.999
H 0.652 0.240 0.233
H 0.612 0.012 0.965
H 0.026 0.305 0.010
H 0.226 0.426 0.368
H 0.943 0.012 0.964
H 0.356 0.308 0.003
H 0.799 0.734 0.672
H 0.294 0.024 0.986
H 0.788 0.459 0.807
H 0.029 0.714 0.142
H 0.725 0.178 0.774
H 0.126 0.457 0.800
H 0.395 0.712 0.682
H 0.044 0.167 0.770
H 0.446 0.446 0.781
H 0.633 0.688 0.147
H 0.380 0.163 0.769
H 0.875 0.964 0.474
H 0.560 0.455 0.348
H 0.801 0.284 0.534
H 0.937 0.176 0.239
H 0.199 0.011 0.444
H 0.093 0.236 0.531
H 0.284 0.203 0.237
H 0.571 0.050 0.346
H 0.456 0.248 0.533
Au 0.320 0.563 0.534
Au 0.678 0.591 0.516
Au 0.753 0.826 0.308
Au 0.108 0.865 0.287
Rb has 4 to 7 H at 2.58–3.19 Å; K has 8 H at 2.64–3.03 Å; Mg has 6 H at 1.88–2.10 Å; Au has 2 H at 1.63–1.65 Å.

The relaxation of S11 on the coarser k-mesh, printed by the script:
step   energy/eV  volume/Å³  force/(eV/Å)  pressure/GPa  cycles
   1  -408.51528    663.738        0.0916         0.067      36
   2  -408.50405    650.541        0.0889         0.536      26
   3  -408.52945    660.509        0.0633        -0.072      16
   4  -408.53198    659.481        0.0439        -0.081      23
   5   -408.5345    658.428        0.0314         -0.04      22

VASP's OSZICAR for S11, on the final 3×3×3 k-mesh:
       N       E                     dE             d eps       ncg     rms          rms(c)
DAV:   1     0.200861127698E+04    0.20086E+04   -0.78250E+04  4240   0.131E+03
DAV:   2     0.295486718581E+02   -0.19791E+04   -0.17895E+04  5008   0.447E+02
DAV:   3    -0.428805118702E+03   -0.45835E+03   -0.43809E+03  6848   0.295E+02
DAV:   4    -0.480580429624E+03   -0.51775E+02   -0.51256E+02  6848   0.131E+02
DAV:   5    -0.485606180945E+03   -0.50258E+01   -0.50196E+01  6864   0.338E+01
DAV:   6    -0.486769735166E+03   -0.11636E+01   -0.11630E+01  7280   0.109E+01    0.190E+02
DAV:   7    -0.419827737779E+03    0.66942E+02   -0.17797E+01  6176   0.328E+01    0.912E+01
DAV:   8    -0.416192625140E+03    0.36351E+01   -0.40932E+00  7616   0.107E+01    0.272E+01
DAV:   9    -0.414786271486E+03    0.14064E+01   -0.10072E+00  7568   0.611E+00    0.218E+01
DAV:  10    -0.409635262200E+03    0.51510E+01   -0.88368E+00  7304   0.253E+01    0.161E+01
DAV:  11    -0.409310992393E+03    0.32427E+00   -0.35636E+00  6472   0.672E+00    0.152E+01
DAV:  12    -0.408696505245E+03    0.61449E+00   -0.15820E+00  7056   0.131E+01    0.357E+00
DAV:  13    -0.408502704571E+03    0.19380E+00   -0.57050E-01  6592   0.579E+00    0.149E+00
DAV:  14    -0.408535683678E+03   -0.32979E-01   -0.21709E-01  6824   0.177E+00    0.163E+00
DAV:  15    -0.408530332968E+03    0.53507E-02   -0.18974E-02  6832   0.105E+00    0.177E+00
DAV:  16    -0.408541301772E+03   -0.10969E-01   -0.35342E-02  6224   0.106E+00    0.191E+00
DAV:  17    -0.408539337584E+03    0.19642E-02   -0.12034E-02  7432   0.854E-01    0.117E+00
DAV:  18    -0.408538200461E+03    0.11371E-02   -0.29444E-03  7592   0.289E-01    0.877E-01
DAV:  19    -0.408537481155E+03    0.71931E-03   -0.86920E-04  6768   0.263E-01    0.548E-01
DAV:  20    -0.408537069533E+03    0.41162E-03   -0.12436E-03  7184   0.272E-01    0.221E-01
DAV:  21    -0.408536935260E+03    0.13427E-03   -0.48020E-04  6496   0.134E-01    0.177E-01
DAV:  22    -0.408536744133E+03    0.19113E-03   -0.41996E-04  6800   0.202E-01    0.953E-02
DAV:  23    -0.408536737837E+03    0.62960E-05   -0.12461E-04  5184   0.515E-02
   1 F= -.40853674E+03 E0= -.40853674E+03  d E =-.575345E-55

S13, as DFT relaxed it:
P1; a 8.769, b 9.192, c 9.517, α 96.4, β 115.1, γ 101.1
K 0.284 0.477 0.709
Rb 0.691 0.575 0.530
Rb 0.111 0.706 0.313
Rb 0.517 0.856 0.070
Rb 0.948 0.910 0.945
Mg 0.543 0.141 0.399
Mg 0.881 0.162 0.404
Mg 0.223 0.154 0.410
Mg 0.632 0.302 0.158
Mg 0.968 0.294 0.160
Mg 0.297 0.298 0.150
Mg 0.584 0.201 0.790
Mg 0.925 0.232 0.771
Mg 0.141 0.086 0.696
H 0.734 0.301 0.390
H 0.944 0.444 0.755
H 0.683 0.016 0.383
H 0.193 0.726 0.061
H 0.084 0.300 0.397
H 0.036 0.025 0.442
H 0.412 0.297 0.398
H 0.780 0.710 0.075
H 0.339 0.008 0.386
H 0.839 0.429 0.176
H 0.040 0.634 0.562
H 0.784 0.145 0.177
H 0.164 0.430 0.171
H 0.114 0.151 0.179
H 0.842 0.221 0.927
H 0.501 0.439 0.176
H 0.414 0.668 0.555
H 0.437 0.147 0.171
H 0.671 0.200 0.634
H 0.617 0.423 0.769
H 0.920 0.025 0.700
H 0.027 0.245 0.625
H 0.242 0.949 0.839
H 0.172 0.231 0.911
H 0.332 0.184 0.647
H 0.587 0.987 0.824
H 0.512 0.216 0.943
Au 0.069 0.581 0.914
Au 0.706 0.562 0.929
Au 0.495 0.829 0.685
Au 0.141 0.790 0.700
Rb has 4 to 8 H at 2.60–3.34 Å; K has 6 H at 2.55–2.88 Å; Mg has 6 H at 1.81–2.19 Å; Au has 2 H at 1.63–1.66 Å.

The relaxation of S13 on the coarser k-mesh, printed by the script:
step   energy/eV  volume/Å³  force/(eV/Å)  pressure/GPa  cycles
   1  -408.48019    671.682        0.0927         0.072      22
   2  -408.47848    659.426        0.0884         0.437       5
   3  -408.50162    666.289        0.0281         0.127      25
   4  -408.49976    670.713        0.0395        -0.245      17
   5  -408.50176     669.23        0.0255        -0.189      21
   6  -408.50308    665.012        0.0152        -0.037      27

VASP's OSZICAR for S13, on the final 3×3×3 k-mesh:
       N       E                     dE             d eps       ncg     rms          rms(c)
DAV:   1     0.202889358861E+04    0.20289E+04   -0.77603E+04  4216   0.130E+03
DAV:   2     0.344993680977E+02   -0.19944E+04   -0.18006E+04  4928   0.446E+02
DAV:   3    -0.427650621039E+03   -0.46215E+03   -0.44184E+03  6848   0.295E+02
DAV:   4    -0.480097930607E+03   -0.52447E+02   -0.51942E+02  6848   0.131E+02
DAV:   5    -0.485131704984E+03   -0.50338E+01   -0.50276E+01  6856   0.342E+01
DAV:   6    -0.486273750334E+03   -0.11420E+01   -0.11414E+01  7240   0.111E+01    0.190E+02
DAV:   7    -0.419526191578E+03    0.66748E+02   -0.17568E+01  6144   0.326E+01    0.936E+01
DAV:   8    -0.415940650962E+03    0.35855E+01   -0.41417E+00  7616   0.108E+01    0.264E+01
DAV:   9    -0.414950277158E+03    0.99037E+00   -0.78947E-01  7448   0.512E+00    0.223E+01
DAV:  10    -0.410164288154E+03    0.47860E+01   -0.62068E+00  7392   0.212E+01    0.149E+01
DAV:  11    -0.409212097493E+03    0.95219E+00   -0.46777E+00  7216   0.113E+01    0.143E+01
DAV:  12    -0.408674714872E+03    0.53738E+00   -0.10450E+00  7032   0.102E+01    0.442E+00
DAV:  13    -0.408472192817E+03    0.20252E+00   -0.53918E-01  6376   0.311E+00    0.211E+00
DAV:  14    -0.408500194569E+03   -0.28002E-01   -0.12969E-01  7192   0.142E+00    0.210E+00
DAV:  15    -0.408498986411E+03    0.12082E-02   -0.10603E-02  7136   0.942E-01    0.127E+00
DAV:  16    -0.408504694678E+03   -0.57083E-02   -0.29773E-02  6464   0.125E+00    0.225E+00
DAV:  17    -0.408505781336E+03   -0.10867E-02   -0.12906E-02  7448   0.728E-01    0.205E+00
DAV:  18    -0.408505239047E+03    0.54229E-03   -0.18299E-03  7512   0.295E-01    0.174E+00
DAV:  19    -0.408505198347E+03    0.40700E-04   -0.12387E-03  6928   0.393E-01    0.723E-01
DAV:  20    -0.408505511530E+03   -0.31318E-03   -0.10859E-03  7472   0.223E-01    0.385E-01
DAV:  21    -0.408505576751E+03   -0.65220E-04   -0.22487E-04  5984   0.906E-02    0.175E-01
DAV:  22    -0.408505400267E+03    0.17648E-03   -0.57808E-04  6664   0.234E-01    0.507E-01
DAV:  23    -0.408505399888E+03    0.37941E-06   -0.23190E-04  6448   0.736E-02    0.396E-01
DAV:  24    -0.408505391733E+03    0.81546E-05   -0.74760E-06  2872   0.424E-02
   1 F= -.40850539E+03 E0= -.40850539E+03  d E =-.122625E-56

S14, as DFT relaxed it:
P1; a 8.773, b 9.580, c 9.664, α 71.4, β 63.0, γ 89.7
K 0.281 0.527 0.424
Rb 0.827 0.608 0.337
Rb 0.102 0.709 0.784
Rb 0.486 0.899 0.015
Rb 0.642 0.708 0.704
Mg 0.863 0.141 0.594
Mg 0.529 0.141 0.593
Mg 0.188 0.126 0.609
Mg 0.589 0.298 0.806
Mg 0.252 0.288 0.814
Mg 0.917 0.289 0.813
Mg 0.216 0.208 0.212
Mg 0.899 0.280 0.184
Mg 0.556 0.207 0.212
H 0.706 0.292 0.571
H 0.924 0.479 0.119
H 0.670 0.007 0.648
H 0.364 0.280 0.583
H 0.538 0.403 0.240
H 0.347 0.998 0.635
H 0.037 0.281 0.582
H 0.297 0.724 0.941
H 0.006 0.998 0.635
H 0.440 0.431 0.769
H 0.445 0.690 0.530
H 0.418 0.151 0.824
H 0.109 0.423 0.764
H 0.751 0.722 0.943
H 0.076 0.142 0.833
H 0.774 0.431 0.767
H 0.012 0.692 0.530
H 0.744 0.151 0.824
H 0.969 0.188 0.355
H 0.202 0.404 0.242
H 0.131 0.247 0.052
H 0.661 0.186 0.355
H 0.575 0.003 0.211
H 0.801 0.245 0.051
H 0.310 0.177 0.364
H 0.199 0.004 0.211
H 0.464 0.232 0.056
Au 0.652 0.559 0.085
Au 0.252 0.560 0.084
Au 0.106 0.851 0.379
Au 0.502 0.850 0.379
Rb has 2 to 8 H at 2.59–3.33 Å; K has 7 H at 2.67–2.81 Å; Mg has 5 or 6 H at 1.79–2.04 Å; Au has 2 H at 1.63–1.65 Å.

The relaxation of S14 on the coarser k-mesh, printed by the script:
step   energy/eV  volume/Å³  force/(eV/Å)  pressure/GPa  cycles
   1  -408.38927    676.384        0.1016           0.1      16
   2   -408.3692    662.937        0.0983         0.585      29
   3  -408.39714    676.526         0.019        -0.087      16

VASP's OSZICAR for S14, on the final 3×3×3 k-mesh:
       N       E                     dE             d eps       ncg     rms          rms(c)
DAV:   1     0.201235127196E+04    0.20124E+04   -0.78139E+04  4216   0.130E+03
DAV:   2     0.342548150297E+02   -0.19781E+04   -0.17910E+04  4992   0.446E+02
DAV:   3    -0.427503844995E+03   -0.46176E+03   -0.44174E+03  6840   0.294E+02
DAV:   4    -0.480489173333E+03   -0.52985E+02   -0.52503E+02  6896   0.132E+02
DAV:   5    -0.485616147639E+03   -0.51270E+01   -0.51212E+01  6912   0.336E+01
DAV:   6    -0.486831166792E+03   -0.12150E+01   -0.12144E+01  7288   0.108E+01    0.221E+02
DAV:   7    -0.419592574097E+03    0.67239E+02   -0.18148E+01  6160   0.323E+01    0.103E+02
DAV:   8    -0.416108706274E+03    0.34839E+01   -0.42544E+00  7616   0.104E+01    0.244E+01
DAV:   9    -0.415137185746E+03    0.97152E+00   -0.79136E-01  7376   0.471E+00    0.216E+01
DAV:  10    -0.409699917941E+03    0.54373E+01   -0.84191E+00  7280   0.228E+01    0.168E+01
DAV:  11    -0.409138311824E+03    0.56161E+00   -0.41705E+00  6872   0.823E+00    0.159E+01
DAV:  12    -0.408588246408E+03    0.55007E+00   -0.10219E+00  7096   0.954E+00    0.549E+00
DAV:  13    -0.408376845839E+03    0.21140E+00   -0.55533E-01  6216   0.287E+00    0.160E+00
DAV:  14    -0.408410679315E+03   -0.33833E-01   -0.15341E-01  7272   0.151E+00    0.175E+00
DAV:  15    -0.408403384441E+03    0.72949E-02   -0.13135E-02  7248   0.104E+00    0.136E+00
DAV:  16    -0.408405658832E+03   -0.22744E-02   -0.34771E-02  5936   0.101E+00    0.133E+00
DAV:  17    -0.408407370790E+03   -0.17120E-02   -0.14825E-02  7024   0.577E-01    0.105E+00
DAV:  18    -0.408406906386E+03    0.46440E-03   -0.11347E-03  7400   0.156E-01    0.996E-01
DAV:  19    -0.408406855672E+03    0.50715E-04   -0.14413E-04  5888   0.645E-02    0.104E+00
DAV:  20    -0.408407333914E+03   -0.47824E-03   -0.89814E-05  5296   0.755E-02    0.112E+00
DAV:  21    -0.408406853944E+03    0.47997E-03   -0.30045E-03  6032   0.501E-01    0.135E+00
DAV:  22    -0.408406875447E+03   -0.21503E-04   -0.12725E-03  6808   0.119E-01    0.128E+00
DAV:  23    -0.408406823321E+03    0.52126E-04   -0.19107E-04  6672   0.121E-01    0.147E+00
DAV:  24    -0.408406774995E+03    0.48326E-04   -0.90530E-05  5264   0.706E-02    0.943E-01
DAV:  25    -0.408406740411E+03    0.34584E-04   -0.21420E-04  5512   0.614E-02    0.258E-01
DAV:  26    -0.408406742144E+03   -0.17331E-05   -0.29354E-05  4352   0.436E-02
   1 F= -.40840674E+03 E0= -.40840674E+03  d E =-.359392E-30

S17, as DFT relaxed it:
P1; a 8.839, b 9.548, c 9.954, α 63.1, β 75.1, γ 62.6
K 0.153 0.196 0.469
Rb 0.425 0.811 0.290
Rb 0.861 0.543 0.099
Rb 0.831 0.997 0.262
Rb 0.434 0.510 0.112
Mg 0.504 0.977 0.854
Mg 0.834 0.980 0.855
Mg 0.167 0.970 0.870
Mg 0.818 0.781 0.689
Mg 0.149 0.775 0.698
Mg 0.483 0.778 0.696
Mg 0.165 0.375 0.776
Mg 0.514 0.381 0.719
Mg 0.816 0.370 0.823
H 0.698 0.006 0.708
H 0.501 0.446 0.507
H 0.656 0.917 0.996
H 0.035 0.004 0.713
H 0.880 0.384 0.612
H 0.980 0.929 0.996
H 0.360 0.004 0.712
H 0.159 0.723 0.271
H 0.332 0.913 0.999
H 0.005 0.819 0.558
H 0.858 0.227 0.360
H 0.955 0.752 0.840
H 0.325 0.837 0.561
H 0.775 0.719 0.293
H 0.286 0.746 0.846
H 0.664 0.825 0.560
H 0.433 0.167 0.216
H 0.622 0.742 0.848
H 0.406 0.221 0.802
H 0.211 0.373 0.576
H 0.272 0.529 0.739
H 0.718 0.220 0.819
H 0.765 0.335 0.022
H 0.575 0.529 0.757
H 0.063 0.215 0.823
H 0.127 0.310 0.001
H 0.927 0.528 0.775
Au 0.687 0.332 0.442
Au 0.824 0.559 0.456
Au 0.176 0.557 0.428
Au 0.287 0.240 0.102
Rb has 6 to 8 H at 2.67–3.23 Å; K has 7 H at 2.60–3.05 Å; Mg has 5 or 6 H at 1.83–2.08 Å; Au has 2 H at 1.63–1.66 Å.

The relaxation of S17 on the coarser k-mesh, printed by the script:
step   energy/eV  volume/Å³  force/(eV/Å)  pressure/GPa  cycles
   1  -408.43193    664.072        0.1078          0.12       5
   2  -408.41507    650.871        0.1081          0.58      32
   3  -408.44134    663.854        0.0525        -0.114      29
   4  -408.44227    663.012         0.043        -0.068      18
   5   -408.4432    663.577        0.0243        -0.039      18

VASP's OSZICAR for S17, on the final 3×3×3 k-mesh:
       N       E                     dE             d eps       ncg     rms          rms(c)
DAV:   1     0.200131615738E+04    0.20013E+04   -0.77974E+04  4256   0.131E+03
DAV:   2     0.280544592130E+02   -0.19733E+04   -0.17880E+04  5000   0.448E+02
DAV:   3    -0.429553516265E+03   -0.45761E+03   -0.43623E+03  6864   0.294E+02
DAV:   4    -0.481467150899E+03   -0.51914E+02   -0.51356E+02  6912   0.132E+02
DAV:   5    -0.486424147757E+03   -0.49570E+01   -0.49496E+01  6904   0.351E+01
DAV:   6    -0.487549582548E+03   -0.11254E+01   -0.11247E+01  7256   0.110E+01    0.175E+02
DAV:   7    -0.419995725105E+03    0.67554E+02   -0.18054E+01  6248   0.328E+01    0.871E+01
DAV:   8    -0.416047423019E+03    0.39483E+01   -0.45742E+00  7616   0.111E+01    0.276E+01
DAV:   9    -0.414529148226E+03    0.15183E+01   -0.11434E+00  7504   0.629E+00    0.214E+01
DAV:  10    -0.409520800370E+03    0.50083E+01   -0.82033E+00  7296   0.240E+01    0.150E+01
DAV:  11    -0.409174900714E+03    0.34590E+00   -0.39971E+00  6616   0.704E+00    0.143E+01
DAV:  12    -0.408550238785E+03    0.62466E+00   -0.16321E+00  7136   0.128E+01    0.333E+00
DAV:  13    -0.408425374477E+03    0.12486E+00   -0.50599E-01  6936   0.543E+00    0.157E+00
DAV:  14    -0.408456418296E+03   -0.31044E-01   -0.18347E-01  6640   0.157E+00    0.185E+00
DAV:  15    -0.408446867129E+03    0.95512E-02   -0.18114E-02  6912   0.109E+00    0.184E+00
DAV:  16    -0.408457365412E+03   -0.10498E-01   -0.36403E-02  6496   0.108E+00    0.189E+00
DAV:  17    -0.408454489915E+03    0.28755E-02   -0.12686E-02  7376   0.832E-01    0.120E+00
DAV:  18    -0.408454107191E+03    0.38272E-03   -0.20819E-03  6824   0.183E-01    0.114E+00
DAV:  19    -0.408453689838E+03    0.41735E-03   -0.51655E-04  7280   0.190E-01    0.840E-01
DAV:  20    -0.408452279674E+03    0.14102E-02   -0.24844E-03  7224   0.500E-01    0.269E-01
DAV:  21    -0.408452334563E+03   -0.54889E-04   -0.10279E-03  6640   0.144E-01    0.220E-01
DAV:  22    -0.408452264058E+03    0.70505E-04   -0.95665E-05  5264   0.684E-02    0.190E-01
DAV:  23    -0.408452086454E+03    0.17760E-03   -0.18522E-04  6632   0.962E-02    0.162E-01
DAV:  24    -0.408452022028E+03    0.64426E-04   -0.28824E-05  3008   0.564E-02    0.142E-01
DAV:  25    -0.408451927655E+03    0.94373E-04   -0.55808E-05  4128   0.626E-02    0.119E-01
DAV:  26    -0.408451865713E+03    0.61942E-04   -0.11834E-04  3680   0.574E-02    0.113E-01
DAV:  27    -0.408451840036E+03    0.25677E-04   -0.34423E-05  3232   0.393E-02    0.100E-01
DAV:  28    -0.408451836025E+03    0.40115E-05   -0.14446E-05  2696   0.199E-02
   1 F= -.40845184E+03 E0= -.40845184E+03  d E =-.179284E-64

S19, as DFT relaxed it:
P1; a 8.772, b 9.603, c 9.658, α 70.0, β 63.1, γ 87.5
K 0.496 0.094 0.590
Rb 0.148 0.390 0.264
Rb 0.874 0.289 0.824
Rb 0.696 0.462 0.184
Rb 0.344 0.293 0.889
Mg 0.462 0.863 0.008
Mg 0.128 0.861 0.008
Mg 0.800 0.874 0.995
Mg 0.407 0.703 0.800
Mg 0.077 0.714 0.791
Mg 0.745 0.718 0.786
Mg 0.435 0.794 0.395
Mg 0.100 0.719 0.419
Mg 0.775 0.786 0.395
H 0.291 0.711 0.032
H 0.104 0.518 0.480
H 0.316 0.996 0.952
H 0.958 0.720 0.022
H 0.799 0.588 0.371
H 0.976 0.001 0.972
H 0.631 0.726 0.017
H 0.223 0.260 0.636
H 0.638 0.004 0.969
H 0.223 0.571 0.844
H 0.982 0.288 0.076
H 0.249 0.853 0.777
H 0.893 0.580 0.834
H 0.681 0.255 0.661
H 0.914 0.862 0.769
H 0.563 0.571 0.837
H 0.521 0.297 0.075
H 0.573 0.854 0.775
H 0.333 0.818 0.248
H 0.449 0.590 0.398
H 0.191 0.758 0.553
H 0.022 0.807 0.250
H 0.774 0.988 0.406
H 0.866 0.747 0.552
H 0.679 0.818 0.243
H 0.416 0.995 0.405
H 0.529 0.762 0.552
Au 0.732 0.423 0.524
Au 0.315 0.432 0.521
Au 0.475 0.141 0.232
Au 0.879 0.134 0.233
Rb has 3 to 8 H at 2.65–3.18 Å; K has 7 H at 2.64–2.91 Å; Mg has 5 or 6 H at 1.82–2.04 Å; Au has 2 H at 1.63–1.66 Å.

The relaxation of S19 on the coarser k-mesh, printed by the script:
step   energy/eV  volume/Å³  force/(eV/Å)  pressure/GPa  cycles
   1  -408.37818    674.564        0.0993         0.108      15
   2  -408.35715    661.156         0.099         0.559      30
   3  -408.38656    675.462        0.0229        -0.087      15

VASP's OSZICAR for S19, on the final 3×3×3 k-mesh:
       N       E                     dE             d eps       ncg     rms          rms(c)
DAV:   1     0.203039383217E+04    0.20304E+04   -0.77708E+04  4240   0.130E+03
DAV:   2     0.391593006274E+02   -0.19912E+04   -0.17999E+04  5016   0.447E+02
DAV:   3    -0.427095748847E+03   -0.46626E+03   -0.44630E+03  6832   0.296E+02
DAV:   4    -0.480397291280E+03   -0.53302E+02   -0.52801E+02  6880   0.132E+02
DAV:   5    -0.485568065715E+03   -0.51708E+01   -0.51644E+01  6928   0.341E+01
DAV:   6    -0.486759729862E+03   -0.11917E+01   -0.11911E+01  7280   0.109E+01    0.203E+02
DAV:   7    -0.419455030436E+03    0.67305E+02   -0.18171E+01  6208   0.325E+01    0.951E+01
DAV:   8    -0.415987962760E+03    0.34671E+01   -0.41043E+00  7616   0.105E+01    0.264E+01
DAV:   9    -0.414855229624E+03    0.11327E+01   -0.85340E-01  7432   0.511E+00    0.224E+01
DAV:  10    -0.409668719613E+03    0.51865E+01   -0.80786E+00  7304   0.228E+01    0.167E+01
DAV:  11    -0.409099736372E+03    0.56898E+00   -0.40622E+00  6864   0.809E+00    0.158E+01
DAV:  12    -0.408523658044E+03    0.57608E+00   -0.11164E+00  7048   0.990E+00    0.462E+00
DAV:  13    -0.408368620448E+03    0.15504E+00   -0.50276E-01  6416   0.310E+00    0.159E+00
DAV:  14    -0.408398067923E+03   -0.29447E-01   -0.13139E-01  6992   0.144E+00    0.160E+00
DAV:  15    -0.408391623498E+03    0.64444E-02   -0.11006E-02  7448   0.957E-01    0.144E+00
DAV:  16    -0.408391145075E+03    0.47842E-03   -0.22712E-02  6544   0.108E+00    0.116E+00
DAV:  17    -0.408395083249E+03   -0.39382E-02   -0.17434E-02  6672   0.630E-01    0.995E-01
DAV:  18    -0.408394514367E+03    0.56888E-03   -0.19862E-03  7072   0.299E-01    0.760E-01
DAV:  19    -0.408395103304E+03   -0.58894E-03   -0.46566E-04  6216   0.103E-01    0.782E-01
DAV:  20    -0.408393852347E+03    0.12510E-02   -0.20307E-03  6840   0.576E-01    0.375E-01
DAV:  21    -0.408393846442E+03    0.59047E-05   -0.16277E-03  6472   0.141E-01    0.363E-01
DAV:  22    -0.408394048659E+03   -0.20222E-03   -0.20925E-04  5152   0.878E-02    0.390E-01
DAV:  23    -0.408394043452E+03    0.52072E-05   -0.27038E-04  6200   0.158E-01    0.256E-01
DAV:  24    -0.408394052071E+03   -0.86195E-05   -0.82801E-05  5144   0.383E-02
   1 F= -.40839405E+03 E0= -.40839405E+03  d E =-.151809E-59

S21, as DFT relaxed it:
P1; a 8.702, b 9.367, c 9.536, α 97.5, β 116.6, γ 100.8
K 0.301 0.571 0.144
Rb 0.877 0.505 0.284
Rb 0.135 0.846 0.684
Rb 0.561 0.920 0.567
Rb 0.720 0.729 0.920
Mg 0.498 0.159 0.002
Mg 0.828 0.155 0.000
Mg 0.159 0.154 0.999
Mg 0.579 0.313 0.767
Mg 0.917 0.329 0.773
Mg 0.243 0.315 0.768
Mg 0.543 0.245 0.377
Mg 0.822 0.138 0.381
Mg 0.195 0.210 0.389
H 0.693 0.302 0.998
H 0.652 0.238 0.233
H 0.615 0.015 0.961
H 0.029 0.307 0.011
H 0.222 0.421 0.359
H 0.946 0.017 0.963
H 0.358 0.309 0.004
H 0.796 0.732 0.663
H 0.296 0.026 0.984
H 0.785 0.457 0.803
H 0.055 0.709 0.152
H 0.727 0.179 0.774
H 0.131 0.460 0.808
H 0.386 0.708 0.668
H 0.047 0.171 0.771
H 0.446 0.444 0.781
H 0.614 0.687 0.154
H 0.381 0.163 0.769
H 0.880 0.964 0.474
H 0.552 0.451 0.344
H 0.805 0.289 0.535
H 0.937 0.173 0.237
H 0.195 0.009 0.443
H 0.096 0.236 0.531
H 0.285 0.200 0.235
H 0.577 0.053 0.351
H 0.455 0.246 0.532
Au 0.313 0.560 0.522
Au 0.673 0.589 0.509
Au 0.744 0.826 0.312
Au 0.119 0.861 0.293
Rb has 4 to 8 H at 2.58–3.10 Å; K has 7 H at 2.69–2.89 Å; Mg has 6 H at 1.87–2.09 Å; Au has 2 H at 1.63–1.65 Å.

The relaxation of S21 on the coarser k-mesh, printed by the script:
step   energy/eV  volume/Å³  force/(eV/Å)  pressure/GPa  cycles
   1  -408.45865    666.986        0.0971         0.067      25
   2  -408.44477    653.725        0.0933         0.603      25
   3  -408.47049    664.313        0.0645         -0.08      24
   4  -408.47264    663.309        0.0558        -0.033      19
   5  -408.47443    662.881        0.0446        -0.007       5
   6  -408.47669    662.173        0.0237        -0.012      19

VASP's OSZICAR for S21, on the final 3×3×3 k-mesh:
       N       E                     dE             d eps       ncg     rms          rms(c)
DAV:   1    -0.408487526389E+03   -0.40849E+03   -0.67520E+00  5280   0.155E+01    0.584E+01
DAV:   2    -0.408525044744E+03   -0.37518E-01   -0.10707E+00  7296   0.431E+00    0.506E+01
DAV:   3    -0.409095195634E+03   -0.57015E+00   -0.52870E+00  7200   0.595E+00    0.178E+03
DAV:   4    -0.406780602708E+03    0.23146E+01   -0.35775E+01  5832   0.132E+01    0.469E+02
DAV:   5    -0.408382532457E+03   -0.16019E+01   -0.19111E+01  7472   0.483E+00    0.162E+01
DAV:   6    -0.408497768266E+03   -0.11524E+00   -0.11217E+00  6928   0.311E+00    0.249E+01
DAV:   7    -0.408505739894E+03   -0.79716E-02   -0.12389E-01  7560   0.671E-01    0.309E+01
DAV:   8    -0.408503186387E+03    0.25535E-02   -0.12935E-02  7016   0.363E-01    0.312E+01
DAV:   9    -0.408481915868E+03    0.21271E-01   -0.11384E-02  6384   0.360E-01    0.289E+01
DAV:  10    -0.408478533727E+03    0.33821E-02   -0.78341E-03  7432   0.188E-01    0.264E+01
DAV:  11    -0.408477935404E+03    0.59832E-03   -0.60552E-04  6360   0.891E-02    0.263E+01
DAV:  12    -0.408480838198E+03   -0.29028E-02   -0.60188E-04  5768   0.813E-02    0.268E+01
DAV:  13    -0.408487266661E+03   -0.64285E-02   -0.41417E-03  6688   0.178E-01    0.280E+01
DAV:  14    -0.408487040189E+03    0.22647E-03   -0.28949E-04  5640   0.653E-02    0.277E+01
DAV:  15    -0.408486004443E+03    0.10357E-02   -0.15197E-04  4176   0.602E-02    0.265E+01
DAV:  16    -0.408483065034E+03    0.29394E-02   -0.17599E-03  5528   0.890E-02    0.229E+01
DAV:  17    -0.408482323759E+03    0.74128E-03   -0.86690E-04  5512   0.669E-02    0.205E+01
DAV:  18    -0.408481680685E+03    0.64307E-03   -0.32681E-04  5416   0.472E-02    0.188E+01
DAV:  19    -0.408481046881E+03    0.63380E-03   -0.57926E-04  5792   0.526E-02    0.160E+01
DAV:  20    -0.408479907051E+03    0.11398E-02   -0.17255E-03  6544   0.743E-02    0.109E+01
DAV:  21    -0.408479318635E+03    0.58842E-03   -0.21119E-03  6216   0.693E-02    0.591E+00
DAV:  22    -0.408479154139E+03    0.16450E-03   -0.13010E-03  5984   0.619E-02    0.248E+00
DAV:  23    -0.408479203404E+03   -0.49266E-04   -0.38035E-04  4296   0.673E-02    0.102E+00
DAV:  24    -0.408479209869E+03   -0.64652E-05   -0.27110E-04  3960   0.332E-02    0.108E-01
DAV:  25    -0.408479216691E+03   -0.68214E-05   -0.74764E-05  2576   0.313E-02
   1 F= -.40847922E+03 E0= -.40847922E+03  d E =-.462250E-55

S30, as DFT relaxed it:
P1; a 8.795, b 9.230, c 9.516, α 76.5, β 62.5, γ 90.0
K 0.334 0.279 0.931
Rb 0.155 0.486 0.287
Rb 0.963 0.150 0.669
Rb 0.503 0.077 0.590
Rb 0.725 0.399 0.147
Mg 0.468 0.851 0.997
Mg 0.131 0.851 0.997
Mg 0.796 0.840 0.005
Mg 0.409 0.683 0.780
Mg 0.077 0.677 0.777
Mg 0.744 0.677 0.776
Mg 0.431 0.761 0.389
Mg 0.104 0.851 0.390
Mg 0.777 0.762 0.389
H 0.296 0.706 0.005
H 0.332 0.795 0.238
H 0.319 0.988 0.959
H 0.961 0.693 0.011
H 0.785 0.555 0.360
H 0.978 0.980 0.966
H 0.625 0.693 0.011
H 0.247 0.278 0.692
H 0.653 0.981 0.965
H 0.230 0.546 0.811
H 0.022 0.290 0.171
H 0.245 0.830 0.769
H 0.896 0.541 0.806
H 0.657 0.278 0.692
H 0.914 0.828 0.769
H 0.555 0.546 0.811
H 0.405 0.290 0.170
H 0.583 0.830 0.769
H 0.118 0.058 0.361
H 0.452 0.555 0.360
H 0.184 0.731 0.537
H 0.027 0.795 0.239
H 0.796 0.966 0.413
H 0.877 0.731 0.537
H 0.678 0.795 0.241
H 0.389 0.966 0.412
H 0.529 0.749 0.539
Au 0.712 0.421 0.533
Au 0.351 0.421 0.533
Au 0.373 0.123 0.292
Au 0.931 0.122 0.293
Rb has 6 to 8 H at 2.69–3.18 Å; K has 7 H at 2.64–2.80 Å; Mg has 5 or 6 H at 1.86–2.03 Å; Au has 2 H at 1.63–1.67 Å.

The relaxation of S30 on the coarser k-mesh, printed by the script:
step   energy/eV  volume/Å³  force/(eV/Å)  pressure/GPa  cycles
   1  -408.40043    663.724         0.089         0.087      22
   2  -408.39019    651.143        0.0893         0.445      21
   3  -408.41722    660.889        0.0298        -0.136      15

VASP's OSZICAR for S30, on the final 3×3×3 k-mesh:
       N       E                     dE             d eps       ncg     rms          rms(c)
DAV:   1     0.201906313429E+04    0.20191E+04   -0.77836E+04  4232   0.131E+03
DAV:   2     0.291484860761E+02   -0.19899E+04   -0.18017E+04  5016   0.446E+02
DAV:   3    -0.428732475345E+03   -0.45788E+03   -0.43806E+03  6840   0.295E+02
DAV:   4    -0.480777790814E+03   -0.52045E+02   -0.51557E+02  6912   0.130E+02
DAV:   5    -0.485999829945E+03   -0.52220E+01   -0.52158E+01  6936   0.342E+01
DAV:   6    -0.487136674535E+03   -0.11368E+01   -0.11363E+01  7288   0.109E+01    0.155E+02
DAV:   7    -0.419673109325E+03    0.67464E+02   -0.17565E+01  6368   0.326E+01    0.771E+01
DAV:   8    -0.415880313419E+03    0.37928E+01   -0.40519E+00  7608   0.111E+01    0.308E+01
DAV:   9    -0.413847367956E+03    0.20329E+01   -0.14943E+00  7392   0.780E+00    0.227E+01
DAV:  10    -0.409512293056E+03    0.43351E+01   -0.76714E+00  7376   0.233E+01    0.153E+01
DAV:  11    -0.409208468930E+03    0.30382E+00   -0.28380E+00  6504   0.560E+00    0.147E+01
DAV:  12    -0.408549042979E+03    0.65943E+00   -0.18173E+00  7016   0.131E+01    0.347E+00
DAV:  13    -0.408390693318E+03    0.15835E+00   -0.51924E-01  6992   0.639E+00    0.360E+00
DAV:  14    -0.408425056342E+03   -0.34363E-01   -0.24099E-01  6968   0.198E+00    0.442E+00
DAV:  15    -0.408412289016E+03    0.12767E-01   -0.60403E-02  6936   0.216E+00    0.221E+00
DAV:  16    -0.408425597029E+03   -0.13308E-01   -0.33407E-02  6512   0.737E-01    0.743E-01
DAV:  17    -0.408425367679E+03    0.22935E-03   -0.37711E-03  7152   0.493E-01    0.731E-01
DAV:  18    -0.408422073381E+03    0.32943E-02   -0.35957E-03  7368   0.604E-01    0.450E-01
DAV:  19    -0.408421582289E+03    0.49109E-03   -0.38419E-03  7416   0.456E-01    0.434E-01
DAV:  20    -0.408421486441E+03    0.95848E-04   -0.59931E-04  6504   0.124E-01    0.337E-01
DAV:  21    -0.408421355338E+03    0.13110E-03   -0.43215E-04  6840   0.199E-01    0.120E-01
DAV:  22    -0.408421251072E+03    0.10427E-03   -0.36356E-04  6120   0.110E-01    0.115E-01
DAV:  23    -0.408421251460E+03   -0.38802E-06   -0.75708E-05  5208   0.445E-02
   1 F= -.40842125E+03 E0= -.40842125E+03  d E =-.687619E-61

S36, as DFT relaxed it:
P1; a 8.647, b 8.735, c 9.551, α 90.4, β 110.5, γ 98.2
K 0.817 0.906 0.452
Rb 0.729 0.404 0.434
Rb 0.438 0.879 0.090
Rb 0.120 0.413 0.276
Rb 0.069 0.949 0.228
Mg 0.025 0.599 0.850
Mg 0.019 0.932 0.836
Mg 0.021 0.265 0.842
Mg 0.228 0.794 0.679
Mg 0.232 0.132 0.682
Mg 0.239 0.462 0.699
Mg 0.644 0.360 0.849
Mg 0.624 0.691 0.774
Mg 0.635 0.040 0.782
H 0.994 0.758 0.690
H 0.784 0.549 0.816
H 0.071 0.779 0.978
H 0.997 0.093 0.690
H 0.629 0.669 0.566
H 0.053 0.101 0.973
H 0.006 0.435 0.700
H 0.252 0.640 0.837
H 0.056 0.435 0.978
H 0.174 0.953 0.544
H 0.897 0.650 0.306
H 0.244 0.965 0.823
H 0.191 0.295 0.554
H 0.295 0.719 0.284
H 0.249 0.294 0.835
H 0.208 0.618 0.557
H 0.832 0.155 0.283
H 0.477 0.842 0.759
H 0.774 0.239 0.769
H 0.482 0.491 0.754
H 0.472 0.178 0.736
H 0.780 0.884 0.797
H 0.373 0.172 0.300
H 0.605 0.669 0.979
H 0.604 0.985 0.570
H 0.724 0.375 0.092
H 0.712 0.008 0.011
Au 0.456 0.700 0.431
Au 0.482 0.078 0.438
Au 0.754 0.653 0.140
Au 0.736 0.185 0.089
Rb has 6 or 8 H at 2.69–3.27 Å; K has 7 H at 2.63–2.92 Å; Mg has 5 or 6 H at 1.87–2.17 Å; Au has 2 or 3 H at 1.63–1.79 Å.

The relaxation of S36 on the coarser k-mesh, printed by the script:
step   energy/eV  volume/Å³  force/(eV/Å)  pressure/GPa  cycles
   1  -408.36903    667.742        0.1191          0.18      24
   2  -408.35032    654.469        0.1207         0.591      23
   3  -408.37617    669.006        0.0841        -0.141      20
   4  -408.37781    666.214         0.058        -0.087      20
   5  -408.37964    665.454        0.0429         0.062      24
   6  -408.38085    667.776        0.0167        -0.055      18

VASP's OSZICAR for S36, on the final 3×3×3 k-mesh:
       N       E                     dE             d eps       ncg     rms          rms(c)
DAV:   1    -0.408498966622E+03   -0.40850E+03   -0.67791E+00  5504   0.171E+01    0.471E+01
DAV:   2    -0.408452069875E+03    0.46897E-01   -0.98291E-01  7016   0.486E+00    0.409E+01
DAV:   3    -0.408826108598E+03   -0.37404E+00   -0.35023E+00  6896   0.554E+00    0.618E+02
DAV:   4    -0.407818881032E+03    0.10072E+01   -0.11796E+01  6152   0.867E+00    0.146E+02
DAV:   5    -0.408389602369E+03   -0.57072E+00   -0.62810E+00  7392   0.282E+00    0.249E+01
DAV:   6    -0.408409378116E+03   -0.19776E-01   -0.24822E-01  6984   0.167E+00    0.278E+01
DAV:   7    -0.408406182652E+03    0.31955E-02   -0.11290E-02  7464   0.391E-01    0.271E+01
DAV:   8    -0.408402552728E+03    0.36299E-02   -0.16859E-03  6640   0.222E-01    0.258E+01
DAV:   9    -0.408398252803E+03    0.42999E-02   -0.19697E-03  6320   0.141E-01    0.228E+01
DAV:  10    -0.408397937080E+03    0.31572E-03   -0.38502E-04  7080   0.793E-02    0.219E+01
DAV:  11    -0.408397579104E+03    0.35798E-03   -0.14663E-04  4584   0.414E-02    0.211E+01
DAV:  12    -0.408397260569E+03    0.31853E-03   -0.12704E-04  3240   0.332E-02    0.201E+01
DAV:  13    -0.408395499502E+03    0.17611E-02   -0.21016E-03  6792   0.826E-02    0.148E+01
DAV:  14    -0.408394707341E+03    0.79216E-03   -0.11139E-03  5080   0.632E-02    0.110E+01
DAV:  15    -0.408394041575E+03    0.66577E-03   -0.15302E-03  6536   0.731E-02    0.708E+00
DAV:  16    -0.408393660731E+03    0.38084E-03   -0.13655E-03  5808   0.648E-02    0.329E+00
DAV:  17    -0.408393604583E+03    0.56148E-04   -0.51553E-04  5072   0.607E-02    0.188E+00
DAV:  18    -0.408393595694E+03    0.88886E-05   -0.44266E-04  4944   0.490E-02    0.557E-01
DAV:  19    -0.408393605307E+03   -0.96126E-05   -0.13812E-04  2968   0.450E-02    0.219E-01
DAV:  20    -0.408393609610E+03   -0.43033E-05   -0.61764E-05  2800   0.308E-02
   1 F= -.40839361E+03 E0= -.40839361E+03  d E =-.496666E-22

S45, as DFT relaxed it:
Cm; a 16.898, b 8.782, c 9.179, α 90.0, β 105.2, γ 90.0
K 2a 0.021 0.500 0.853
Rb 2a 0.260 0.500 0.597
Rb 2a 0.127 0.000 0.721
Rb 2a 0.298 0.000 0.520
Rb 2a 0.450 0.500 0.933
Mg 4b 0.208 0.334 0.119
Mg 2a 0.207 0.000 0.126
Mg 2a 0.093 0.500 0.284
Mg 4b 0.097 0.831 0.291
Mg 4b 0.402 0.173 0.209
Mg 2a 0.402 0.500 0.302
H 2a 0.212 0.500 0.271
H 2a 0.420 0.500 0.512
H 2a 0.190 0.500 0.981
H 4b 0.211 0.831 0.272
H 4b 0.386 0.791 0.411
H 4b 0.194 0.837 0.990
H 4b 0.005 0.793 0.744
H 4b 0.113 0.664 0.425
H 4b 0.256 0.792 0.724
H 4b 0.090 0.667 0.135
H 2a 0.117 0.000 0.425
H 2a 0.093 0.000 0.143
H 4b 0.328 0.348 0.174
H 4b 0.477 0.347 0.244
H 4b 0.420 0.836 0.004
H 2a 0.327 0.000 0.196
H 2a 0.476 0.000 0.245
Au 4b 0.446 0.726 0.573
Au 4b 0.335 0.181 0.868
Rb has 6 to 8 H at 2.67–3.14 Å; K has 7 H at 2.75–2.93 Å; Mg has 5 or 6 H at 1.87–2.04 Å; Au has 2 H at 1.63–1.67 Å.

The relaxation of S45 on the coarser k-mesh, printed by the script:
step   energy/eV  volume/Å³  force/(eV/Å)  pressure/GPa  cycles
   1  -408.35498    665.467        0.0928         0.092      29
   2  -408.34225    652.229        0.0798         0.768      23
   3   -408.3697    661.138        0.0461        -0.036       5
   4  -408.37129    658.716        0.0537        -0.021      26
   5  -408.37199    657.369         0.014          0.04      20

VASP's OSZICAR for S45, on the final 3×3×3 k-mesh:
       N       E                     dE             d eps       ncg     rms          rms(c)
DAV:   1     0.200611943731E+04    0.20061E+04   -0.77904E+04  3056   0.131E+03
DAV:   2     0.240392831622E+02   -0.19821E+04   -0.17909E+04  3560   0.446E+02
DAV:   3    -0.429629569242E+03   -0.45367E+03   -0.43357E+03  4888   0.294E+02
DAV:   4    -0.480912822512E+03   -0.51283E+02   -0.50784E+02  4928   0.131E+02
DAV:   5    -0.485751414280E+03   -0.48386E+01   -0.48322E+01  4968   0.339E+01
DAV:   6    -0.486892342139E+03   -0.11409E+01   -0.11403E+01  5208   0.104E+01    0.185E+02
DAV:   7    -0.419558923444E+03    0.67333E+02   -0.18015E+01  4536   0.328E+01    0.882E+01
DAV:   8    -0.415928367840E+03    0.36306E+01   -0.40509E+00  5440   0.108E+01    0.273E+01
DAV:   9    -0.414602624437E+03    0.13257E+01   -0.95100E-01  5344   0.574E+00    0.225E+01
DAV:  10    -0.409476177416E+03    0.51264E+01   -0.89704E+00  5208   0.245E+01    0.160E+01
DAV:  11    -0.409148804507E+03    0.32737E+00   -0.35198E+00  4600   0.645E+00    0.153E+01
DAV:  12    -0.408515168881E+03    0.63364E+00   -0.19147E+00  5016   0.140E+01    0.383E+00
DAV:  13    -0.408347192181E+03    0.16798E+00   -0.56940E-01  4880   0.655E+00    0.157E+00
DAV:  14    -0.408380857752E+03   -0.33666E-01   -0.23515E-01  4896   0.189E+00    0.216E+00
DAV:  15    -0.408383976785E+03   -0.31190E-02   -0.12217E-02  5048   0.626E-01    0.239E+00
DAV:  16    -0.408389224668E+03   -0.52479E-02   -0.49170E-03  5304   0.523E-01    0.258E+00
DAV:  17    -0.408378306545E+03    0.10918E-01   -0.49623E-02  4752   0.207E+00    0.602E-01
DAV:  18    -0.408378323740E+03   -0.17195E-04   -0.20072E-02  4568   0.483E-01    0.724E-01
DAV:  19    -0.408378726535E+03   -0.40279E-03   -0.91727E-04  4736   0.143E-01    0.955E-01
DAV:  20    -0.408378763978E+03   -0.37443E-04   -0.91942E-04  5008   0.305E-01    0.515E-01
DAV:  21    -0.408377390512E+03    0.13735E-02   -0.26753E-03  4872   0.575E-01    0.506E-01
DAV:  22    -0.408377314984E+03    0.75528E-04   -0.13675E-03  4416   0.148E-01    0.417E-01
DAV:  23    -0.408377332759E+03   -0.17775E-04   -0.48421E-05  3512   0.515E-02    0.442E-01
DAV:  24    -0.408377130574E+03    0.20219E-03   -0.40381E-04  4800   0.224E-01    0.196E-01
DAV:  25    -0.408377097232E+03    0.33342E-04   -0.41152E-04  4936   0.131E-01    0.323E-01
DAV:  26    -0.408377101419E+03   -0.41874E-05   -0.16491E-05  2056   0.466E-02
   1 F= -.40837710E+03 E0= -.40837710E+03  d E =-.119207E-60

S56, as DFT relaxed it:
P1; a 8.657, b 8.752, c 9.542, α 93.6, β 109.6, γ 98.6
K 0.441 0.818 0.086
Rb 0.736 0.415 0.444
Rb 0.830 0.896 0.459
Rb 0.133 0.395 0.280
Rb 0.083 0.914 0.245
Mg 0.030 0.591 0.850
Mg 0.040 0.930 0.858
Mg 0.040 0.263 0.863
Mg 0.241 0.780 0.689
Mg 0.253 0.122 0.705
Mg 0.248 0.448 0.701
Mg 0.651 0.369 0.856
Mg 0.642 0.684 0.792
Mg 0.643 0.031 0.795
H 0.010 0.749 0.702
H 0.787 0.536 0.782
H 0.084 0.775 0.986
H 0.019 0.084 0.716
H 0.626 0.678 0.573
H 0.072 0.107 0.999
H 0.016 0.412 0.707
H 0.261 0.631 0.841
H 0.070 0.446 0.989
H 0.201 0.939 0.563
H 0.869 0.639 0.293
H 0.265 0.957 0.845
H 0.205 0.267 0.564
H 0.303 0.705 0.281
H 0.267 0.298 0.849
H 0.209 0.597 0.560
H 0.887 0.174 0.323
H 0.489 0.830 0.769
H 0.796 0.228 0.830
H 0.487 0.486 0.742
H 0.493 0.177 0.768
H 0.796 0.885 0.813
H 0.383 0.142 0.299
H 0.610 0.048 0.991
H 0.629 0.008 0.588
H 0.713 0.747 0.027
H 0.738 0.388 0.092
Au 0.459 0.697 0.432
Au 0.497 0.073 0.445
Au 0.751 0.583 0.100
Au 0.754 0.118 0.154
Rb has 5 or 7 H at 2.69–3.39 Å; K has 6 H at 2.63–2.87 Å; Mg has 5 or 6 H at 1.87–2.13 Å; Au has 2 or 3 H at 1.62–1.77 Å.

The relaxation of S56 on the coarser k-mesh, printed by the script:
step   energy/eV  volume/Å³  force/(eV/Å)  pressure/GPa  cycles
   1  -408.29316    668.678        0.1211          0.13      25
   2  -408.27267    655.384        0.1204          0.58      23
   3  -408.30098    668.438        0.0573        -0.078      18
   4    -408.303    668.728        0.0461        -0.114      24
   5  -408.30468    668.358         0.023         -0.04      21

VASP's OSZICAR for S56, on the final 3×3×3 k-mesh:
       N       E                     dE             d eps       ncg     rms          rms(c)
DAV:   1    -0.408402790982E+03   -0.40840E+03   -0.67900E+00  5440   0.172E+01    0.498E+01
DAV:   2    -0.408370369645E+03    0.32421E-01   -0.10154E+00  6960   0.505E+00    0.430E+01
DAV:   3    -0.408819203439E+03   -0.44883E+00   -0.41536E+00  7128   0.619E+00    0.941E+02
DAV:   4    -0.407451125786E+03    0.13681E+01   -0.17484E+01  6144   0.954E+00    0.220E+02
DAV:   5    -0.408296195062E+03   -0.84507E+00   -0.98694E+00  7440   0.364E+00    0.261E+01
DAV:   6    -0.408335306512E+03   -0.39111E-01   -0.44080E-01  7112   0.212E+00    0.293E+01
DAV:   7    -0.408333373361E+03    0.19332E-02   -0.27928E-02  7448   0.458E-01    0.293E+01
DAV:   8    -0.408329887170E+03    0.34862E-02   -0.36312E-03  6864   0.233E-01    0.289E+01
DAV:   9    -0.408321203122E+03    0.86840E-02   -0.45482E-03  5992   0.202E-01    0.255E+01
DAV:  10    -0.408321638233E+03   -0.43511E-03   -0.60806E-04  7184   0.111E-01    0.251E+01
DAV:  11    -0.408320509560E+03    0.11287E-02   -0.73717E-04  5784   0.744E-02    0.231E+01
DAV:  12    -0.408320148181E+03    0.36138E-03   -0.18415E-04  4728   0.445E-02    0.221E+01
DAV:  13    -0.408319238070E+03    0.91011E-03   -0.70691E-04  5936   0.569E-02    0.193E+01
DAV:  14    -0.408318432625E+03    0.80544E-03   -0.11181E-03  5680   0.651E-02    0.152E+01
DAV:  15    -0.408317482127E+03    0.95050E-03   -0.22597E-03  6688   0.690E-02    0.973E+00
DAV:  16    -0.408317042674E+03    0.43945E-03   -0.16884E-03  5696   0.643E-02    0.503E+00
DAV:  17    -0.408316935356E+03    0.10732E-03   -0.64668E-04  5664   0.583E-02    0.274E+00
DAV:  18    -0.408316917364E+03    0.17992E-04   -0.27081E-04  3752   0.441E-02    0.177E+00
DAV:  19    -0.408316903749E+03    0.13615E-04   -0.41322E-04  5312   0.453E-02    0.698E-02
DAV:  20    -0.408316912451E+03   -0.87023E-05   -0.99432E-05  2816   0.403E-02
   1 F= -.40831691E+03 E0= -.40831691E+03  d E =-.393340E-17

Further known sources of error: the mesh of k-points or wave vectors.
